# Thermal expansion and heat capacity: K8MnZn2Co2Cu2PtF24, polymorph S366

The nominal charges in K8MnZn2Co2Cu2PtF24 are K +1, Mn +2, Zn +2, Co +2, Cu +2, Pt +2 and F -1.

Thermal expansion and heat capacity of polymorph S366, from harmonic phonons in the learned potential
| At 300 K | Value | Error bar | The bar covers |
| --- | --- | --- | --- |
| Volume expansion, first order (10⁻⁶/K) | 53.7 | ±8.4 | supercell, mesh and strain; the two theories |
| Volume expansion, quasi-harmonic over volume (10⁻⁶/K) | 62.2 | ±8.5 | the two theories; the fit's range |
| Grüneisen parameter, αBV/Cv | 1.39 | ±0.22 | supercell, mesh and strain; the two theories |
| Cp (J/(K mol of atoms)) | 22.70 | ±0.17 | supercell, mesh and strain; the expansion's bar |
| Vibrational entropy (J/(K mol of atoms)) | 28.99 | ±0.01 | supercell, mesh and strain |
| Static bulk modulus (GPa) | 69.4 | ±0.1 | supercell, mesh and strain |
| Bulk modulus, quasi-harmonic over volume (GPa) | 61.5 | ±0.7 | the fit's range |
| Cp (J/(g K)) | 0.651 | ±0.005 | supercell, mesh and strain; the expansion's bar |
| Debye temperature of the hot limit, from the mean square frequency (K) | 488 | not calculated | nothing |

Linear expansion of S366 at 300 K, to first order (10⁻⁶/K)
| Run | Along a | Along b | Along c | Least principal value | Middle | Greatest |
| --- | --- | --- | --- | --- | --- | --- |
| Main | 10.0 | 23.8 | 17.0 | 6.8 | 23.1 | 23.8 |
| Repeated with other settings | 9.5 | 23.8 | 17.4 | 6.5 | 23.3 | 23.8 |

Against temperature
| T (K) | Volume expansion, first order (10⁻⁶/K) | Volume expansion, quasi-harmonic over volume (10⁻⁶/K) | Cp, first order (J/(g K)) | Bulk modulus, quasi-harmonic over volume (GPa) |
| --- | --- | --- | --- | --- |
| 100 | 32.2 | 34.7 | 0.375 | 66.3 |
| 200 | 47.9 | 53.2 | 0.573 | 64.0 |
| 300 | 53.7 | 62.2 | 0.651 | 61.5 |
| 400 | 56.3 | 68.3 | 0.690 | 58.8 |
| 600 | 58.3 | 79.0 | 0.729 | 53.2 |
| 900 | 59.3 | 98.8 | 0.761 | 44.2 |

Sources of the error bar on the first-order volume expansion of S366, added in quadrature
| Source | Arithmetic | Change (10⁻⁶/K) |
| --- | --- | --- |
| supercell, mesh and strain | 53.64 − 53.73 | −0.09 |
| the two theories | 62.15 − 53.73 | 8.42 |

Limits and warnings
No bar covers anharmonicity beyond the quasi-harmonic level or the functional's error.
The potential has no spins, so magnetic order, its heat capacity and its coupling to the lattice are left out.
In S366 50% of the rms force at 600 K isn't harmonic, so its values at that temperature and above are rough.
For K in S366 47% of the rms force isn't harmonic at 300 K, so that element's motion is rough from there.
No separate long-range electric term is added to the phonons, so the splitting of longitudinal from transverse optical modes is missing at Γ and rough near it.
Values above room temperature assume that the phase survives.

Wall time and hardware
The relaxation and the phonons at rest, under strain and at each volume, with their tests, in the learned potential, for S366 (40 atoms in the cell): 53 s on one H100 and 20 CPU cores, both shared with up to five other calculations.


The route over volume fits a parabola to the phonons' free energy and entropy. On the same volumes, other polynomials give:
| T (K) | Fit | Volume expansion (10⁻⁶/K) | Bulk modulus (GPa) |
| --- | --- | --- | --- |
| 900 | Parabola, as above | 98.8 | 44.2 |
| 900 | Cubic | 116.0 | 38.2 |
| 900 | Quartic | 121.0 | 36.6 |
So these quasi-harmonic values hang on the fit's order, which no bar covers. The higher orders also follow the noise more, so they
  don't replace the parabola's.